# Thermal conductivity of the lattice: LiGaPdI4, polymorph S41

The nominal charges in LiGaPdI4 are Li +1, Ga +1, Pd +2 and I -1.

Thermal conductivity of the lattice of polymorph S41, from three-phonon and isotope scattering in the learned potential (phono3py, relaxation times, with the terms between branches)
| T (K) | Mean over directions (W/(m K)) | Share from coherence between branches |
| --- | --- | --- |
| 100 | 1.97 | 4% |
| 200 | 0.955 | 12% |
| 300 | 0.679 | 19% |
| 600 | 0.426 | 37% |
| 900 | 0.348 | 49% |

At 300 K, in W/(m K)
| Mean | Error bar | Along a | Along b | Along c | Mean with 30 nm grains |
| --- | --- | --- | --- | --- | --- |
| 0.68 | ±0.12 | 0.331 | 1.15 | 0.563 | 0.503 |

Sources of the error bar of S41, added in quadrature
| Source | Arithmetic | Change (W/(m K)) |
| --- | --- | --- |
| Mesh, carried on to an endless one | (0.679 − 0.639)/(∛(512/216) − 1) | 0.120 |
| Range of the constants | 0.638 − 0.639 | −0.001 |

Diffusivity κ/C and effusivity √(κC) of S41, from the mean conductivity and the harmonic heat capacity
| T (K) | κ (W/(m K)) | C (MJ/(m³ K)) | Diffusivity (mm²/s) | Effusivity (W √s/(m² K)) |
| --- | --- | --- | --- | --- |
| 100 | 1.97 | 1.07 | 1.85 | 1450 |
| 300 | 0.679 | 1.33 | 0.510 | 950 |
| 600 | 0.426 | 1.37 | 0.312 | 760 |

The modes of S41 at 300 K, with medians weighted by the heat carried as particles
| Median frequency (THz) | Speed (km/s) | Lifetime (ps) | Mean free path (nm) |
| --- | --- | --- | --- |
| 0.8 | 1.33 | 8.6 | 13 |

Anharmonicity of S41
| T (K) | Width ÷ frequency, capped at 100%, mean by heat capacity | Heat capacity in overdamped modes | Anharmonic share of the rms force |
| --- | --- | --- | --- |
| 100 | 1.9% | 0.0% | 22% |
| 300 | 7.3% | 0.0% | 34% |
| 600 | 15.0% | 0.0% | 44% |

Limits and warnings
The bar is the mean's alone, and covers the mesh and the range of the third-order constants, but those constants weren't tested against DFT for S41. It doesn't cover the harmonic supercell's size, four-phonon scattering, the shift of frequencies with temperature or defects, which may matter more.
In S41 44% of the rms force at 600 K isn't harmonic, so its values at that temperature and above are rough.
For Li in S41 52% of the rms force isn't harmonic at 300 K, so that element's motion is rough from there.
No separate long-range electric term is added to the phonons, so the splitting of longitudinal from transverse optical modes is missing at Γ and rough near it.
The values are for a perfect crystal, and assume that the phase survives at each temperature.

Wall time and hardware
The test of anharmonicity, the third-order constants and phono3py's three runs, in the learned potential, for S41 (14 atoms in the cell): 290 s on one H100 and 20 CPU cores, both shared with up to five other calculations.




Further known sources of error: the mesh of k-points or wave vectors.